# Self-consistent phonons for S3: BaTi4Ge8

Its self-consistent runs, the preliminary ones and those for corrections included. Energies and band edges depend on the cutoff and k-points, and different programs and functionals share no zero
| Program | Functional | Cutoff (eV) | Cell | Å³/atom | k-points | Energy (eV) | Pressure (GPa) | Largest force (eV/Å) |
| --- | --- | --- | --- | --- | --- | --- | --- | --- |
| Our DFT code | r2scan+rvv10 | 500 | Ba2Ti8Ge16 | 18.488 | 12 | −100793.36170 | −0.103 | 0.0770 |
| Our DFT code | r2scan+rvv10 | 500 | Ba2Ti8Ge16 | 18.465 | 24 | −100793.36149 | 0.000 | 0.0021 |
| Our DFT code | r2scan+rvv10 | 500 | Ba2Ti8Ge16 | 18.465 | 54 | −100793.36344 | 0.005 | 0.0158 |
| Our DFT code | r2scan+rvv10 | 500 | Ba2Ti8Ge16 | 18.465 | 36 | −100793.36504 | 0.032 | 0.0258 |
| Our DFT code | r2scan+rvv10 | 500 | Ba6Ti24Ge48 | 19.186 | 12 | −302369.47772 | −1.059 | 4.3659 |
| Our DFT code | r2scan+rvv10 | 500 | Ba6Ti24Ge48 | 19.186 | 12 | −302370.77152 | −0.644 | 3.6724 |
| Our DFT code | r2scan+rvv10 | 500 | Ba6Ti24Ge48 | 19.186 | 12 | −302370.25403 | −1.314 | 3.3965 |
| Our DFT code | r2scan+rvv10 | 500 | Ba6Ti24Ge48 | 19.186 | 12 | −302370.12667 | −1.095 | 3.4856 |
| Our DFT code | r2scan+rvv10 | 500 | Ba6Ti24Ge48 | 19.186 | 12 | −302370.44215 | −1.071 | 3.3358 |
| Our DFT code | r2scan+rvv10 | 500 | Ba6Ti24Ge48 | 19.186 | 12 | −302371.83366 | −1.600 | 2.5142 |
| Our DFT code | r2scan+rvv10 | 500 | Ba6Ti24Ge48 | 19.186 | 12 | −302370.88163 | −0.638 | 3.1264 |
| Our DFT code | r2scan+rvv10 | 500 | Ba6Ti24Ge48 | 19.186 | 12 | −302369.47849 | −1.533 | 2.7915 |
| Our DFT code | r2scan+rvv10 | 500 | Ba6Ti24Ge48 | 19.186 | 12 | −302369.72860 | −0.641 | 5.2344 |
| Our DFT code | r2scan+rvv10 | 500 | Ba6Ti24Ge48 | 19.186 | 12 | −302369.00437 | −0.684 | 4.1762 |
| Our DFT code | r2scan+rvv10 | 500 | Ba6Ti24Ge48 | 19.186 | 12 | −302369.13552 | −1.011 | 3.6484 |
| Our DFT code | r2scan+rvv10 | 500 | Ba6Ti24Ge48 | 19.186 | 12 | −302369.09258 | −0.625 | 2.7705 |
| Our DFT code | r2scan+rvv10 | 500 | Ba6Ti24Ge48 | 19.186 | 12 | −302368.85185 | −0.696 | 3.4826 |
| Our DFT code | r2scan+rvv10 | 500 | Ba6Ti24Ge48 | 19.186 | 12 | −302370.78360 | −1.223 | 2.4163 |
